# Searches of neighbouring compositions: Sr6Ti3Ge2RuO18

DFT here is VASP in r²SCAN+rVV10. “The potential” is a learned interatomic potential.

Sr3TiRu2O9, as DFT relaxed it:
P-1; a 5.507, b 5.518, c 13.545, α 90.1, β 90.2, γ 119.5
Sr 2i 0.004 0.503 0.750
Sr 2i 0.335 0.167 0.582
Sr 2i 0.666 0.834 0.918
Ti 1c 0.000 0.500 0.000
Ti 1g 0.000 0.500 0.500
Ru 2i 0.668 0.834 0.667
Ru 2i 0.334 0.167 0.833
O 2i 0.835 0.155 0.575
O 2i 0.648 0.340 0.928
O 2i 0.164 0.817 0.910
O 2i 0.312 0.672 0.593
O 2i 0.502 0.521 0.760
O 2i 0.028 0.994 0.737
O 2i 0.552 0.043 0.754
O 2i 0.794 0.631 0.579
O 2i 0.125 0.300 0.914
Sr has 12 O at 2.53–3.02 Å; Ti has 6 O at 1.94–1.95 Å; Ru has 6 O at 1.96–1.98 Å.

The relaxation of Sr3TiRu2O9 on the coarser k-mesh, printed by the script:
step   energy/eV  volume/Å³  force/(eV/Å)  pressure/GPa  cycles
   1  -428.40648    355.427        0.0954         1.503      21
   2  -428.42027    358.153        0.0239        -0.032      16

VASP's OSZICAR for Sr3TiRu2O9, on the final 7×7×3 k-mesh:
       N       E                     dE             d eps       ncg     rms          rms(c)
DAV:   1     0.420186016169E+04    0.42019E+04   -0.14689E+05 52672   0.193E+03
DAV:   2     0.249630077030E+02   -0.41769E+04   -0.39562E+04 65328   0.101E+03
DAV:   3    -0.564944627925E+03   -0.58991E+03   -0.57173E+03 92608   0.358E+02
DAV:   4    -0.610445257616E+03   -0.45501E+02   -0.44441E+02 93224   0.128E+02
DAV:   5    -0.615344632591E+03   -0.48994E+01   -0.47594E+01 96232   0.362E+01
DAV:   6    -0.616225416116E+03   -0.88078E+00   -0.85195E+00 96232   0.123E+01    0.549E+01
DAV:   7    -0.441539528739E+03    0.17469E+03   -0.78202E+01 81768   0.487E+01    0.308E+01
DAV:   8    -0.428130981455E+03    0.13409E+02   -0.10988E+02 87712   0.543E+01    0.246E+01
DAV:   9    -0.428701024443E+03   -0.57004E+00   -0.90356E+00 87608   0.219E+01    0.191E+01
DAV:  10    -0.428322006606E+03    0.37902E+00   -0.19146E+00 82696   0.831E+00    0.937E+00
DAV:  11    -0.428354402977E+03   -0.32396E-01   -0.71726E-01 76928   0.553E+00    0.382E+00
DAV:  12    -0.428411076267E+03   -0.56673E-01   -0.34729E-01 84152   0.262E+00    0.292E+00
DAV:  13    -0.428426425623E+03   -0.15349E-01   -0.46031E-02 90976   0.135E+00    0.244E+00
DAV:  14    -0.428431307694E+03   -0.48821E-02   -0.11390E-02 85424   0.623E-01    0.934E-01
DAV:  15    -0.428435021152E+03   -0.37135E-02   -0.54233E-03 84000   0.415E-01    0.236E-01
DAV:  16    -0.428435237433E+03   -0.21628E-03   -0.66819E-04 86592   0.187E-01    0.114E-01
DAV:  17    -0.428435259039E+03   -0.21607E-04   -0.45547E-04 83032   0.111E-01    0.645E-02
DAV:  18    -0.428435264623E+03   -0.55840E-05   -0.56980E-05 58872   0.536E-02
   1 F= -.42843526E+03 E0= -.42842502E+03  d E =-.204853E-01  mag=     7.9994

Sr4Ti3RuO12, as DFT relaxed it:
C2; a 18.273, b 5.501, c 9.574, α 90.0, β 99.7, γ 90.0
Sr 2b 0.000 0.438 0.500
Sr 4c 0.876 0.936 0.627
Sr 4c 0.750 0.936 0.247
Sr 2a 0.000 0.937 0.000
Sr 4c 0.875 0.438 0.124
Ti 4c 0.563 0.438 0.688
Ti 4c 0.687 0.437 0.062
Ti 4c 0.562 0.937 0.187
Ru 4c 0.688 0.936 0.562
O 4c 0.623 0.936 0.373
O 4c 0.631 0.213 0.619
O 4c 0.619 0.711 0.632
O 2b 0.000 0.937 0.500
O 4c 0.994 0.667 0.255
O 4c 0.505 0.664 0.244
O 4c 0.749 0.437 0.248
O 4c 0.742 0.653 0.508
O 4c 0.626 0.436 0.875
O 4c 0.629 0.707 0.119
O 4c 0.620 0.206 0.129
O 2a 0.000 0.437 0.000
O 4c 0.745 0.168 0.005
Sr has 12 O at 2.61–2.98 Å; Ti has 6 O at 1.93–1.97 Å; Ru has 6 O at 1.95–1.99 Å.

The relaxation of Sr4Ti3RuO12 on the coarser k-mesh, printed by the script:
step   energy/eV  volume/Å³  force/(eV/Å)  pressure/GPa  cycles
   1  -561.34263    471.242        0.4786          1.38      22
   2  -561.36333    474.254        0.1108        -0.054      19
   3  -561.35437    475.936        0.2096         -0.47      19
   4  -561.36965    474.452        0.0316         0.087      17
   5   -561.3661    474.452        0.1619         0.003      22
   6  -561.37678    474.299         0.022        -0.011      19

VASP's OSZICAR for Sr4Ti3RuO12, on the final 6×4×4 k-mesh:
       N       E                     dE             d eps       ncg     rms          rms(c)
DAV:   1     0.642240057321E+04    0.64224E+04   -0.17112E+05 44325   0.195E+03
DAV:   2     0.385010140005E+03   -0.60374E+04   -0.57730E+04 57360   0.101E+03
DAV:   3    -0.659568648119E+03   -0.10446E+04   -0.98635E+03 78270   0.453E+02
DAV:   4    -0.795910532241E+03   -0.13634E+03   -0.13280E+03 79920   0.206E+02
DAV:   5    -0.812603999571E+03   -0.16693E+02   -0.16342E+02 80580   0.701E+01
DAV:   6    -0.815295201271E+03   -0.26912E+01   -0.26143E+01 80640   0.256E+01    0.579E+01
DAV:   7    -0.585910842676E+03    0.22938E+03   -0.91210E+01 73980   0.540E+01    0.355E+01
DAV:   8    -0.562840392950E+03    0.23070E+02   -0.23168E+02 74430   0.705E+01    0.312E+01
DAV:   9    -0.561606789952E+03    0.12336E+01   -0.28771E+01 73965   0.449E+01    0.207E+01
DAV:  10    -0.561306818871E+03    0.29997E+00   -0.47415E+00 74925   0.114E+01    0.724E+00
DAV:  11    -0.561282622056E+03    0.24197E-01   -0.95221E-01 74775   0.550E+00    0.540E+00
DAV:  12    -0.561490353885E+03   -0.20773E+00   -0.87425E-01 73020   0.858E+00    0.354E+00
DAV:  13    -0.561451393527E+03    0.38960E-01   -0.20933E-01 72495   0.262E+00    0.274E+00
DAV:  14    -0.561388256030E+03    0.63137E-01   -0.36699E-01 75270   0.341E+00    0.118E+00
DAV:  15    -0.561395466632E+03   -0.72106E-02   -0.39140E-02 74730   0.109E+00    0.741E-01
DAV:  16    -0.561393252544E+03    0.22141E-02   -0.35961E-03 78300   0.421E-01    0.444E-01
DAV:  17    -0.561391404757E+03    0.18478E-02   -0.70419E-03 73215   0.348E-01    0.226E-01
DAV:  18    -0.561391321359E+03    0.83398E-04   -0.72437E-04 74925   0.186E-01    0.116E-01
DAV:  19    -0.561391331958E+03   -0.10599E-04   -0.73880E-04 75240   0.112E-01    0.566E-02
DAV:  20    -0.561391326536E+03    0.54217E-05   -0.88787E-05 55140   0.622E-02
   1 F= -.56139133E+03 E0= -.56137679E+03  d E =-.290745E-01  mag=     4.0005

Sr4Ti3GeO12, as DFT relaxed it:
C2/m; a 16.422, b 5.474, c 10.947, α 90.0, β 109.5, γ 90.0
Sr 2c 0.000 0.000 0.500
Sr 4i 0.750 0.500 0.624
Sr 4i 0.500 0.000 0.250
Sr 2a 0.000 0.000 0.000
Sr 4i 0.750 0.500 0.126
Ti 4i 0.876 0.000 0.188
Ti 4i 0.874 0.500 0.439
Ti 4i 0.875 0.500 0.935
Ge 4i 0.625 0.500 0.313
O 4i 0.503 0.500 0.251
O 8j 0.875 0.749 0.314
O 4i 0.748 0.500 0.375
O 8j 0.625 0.254 0.435
O 2d 0.000 0.500 0.500
O 8j 0.625 0.745 0.190
O 4i 0.749 0.500 0.874
O 8j 0.625 0.249 0.938
O 2b 0.000 0.500 0.000
Sr has 12 O at 2.72–2.75 Å; Ti has 6 O at 1.94–1.96 Å; Ge has 6 O at 1.90 Å.

The relaxation of Sr4Ti3GeO12 on the coarser k-mesh, printed by the script:
step   energy/eV  volume/Å³  force/(eV/Å)  pressure/GPa  cycles
   1    -542.993    460.019        0.0672         1.645      12
   2  -543.01386    463.843        0.0095         0.001      15

VASP's OSZICAR for Sr4Ti3GeO12, on the final 5×3×3 k-mesh:
       N       E                     dE             d eps       ncg     rms          rms(c)
DAV:   1    -0.543288792108E+03   -0.54329E+03   -0.89299E+00 15944   0.198E+01    0.254E+01
DAV:   2    -0.543030281790E+03    0.25851E+00   -0.12297E+00 17696   0.133E+01    0.161E+01
DAV:   3    -0.543136305075E+03   -0.10602E+00   -0.51322E-01 18152   0.831E+00    0.239E+00
DAV:   4    -0.543021860959E+03    0.11444E+00   -0.14249E-01 18448   0.487E+00    0.770E-01
DAV:   5    -0.543025896506E+03   -0.40355E-02   -0.44606E-02 18808   0.118E+00    0.111E+00
DAV:   6    -0.543026050468E+03   -0.15396E-03   -0.38526E-03 19032   0.450E-01    0.147E-01
DAV:   7    -0.543026050739E+03   -0.27149E-06   -0.68623E-04 17304   0.247E-01    0.248E-01
DAV:   8    -0.543026064038E+03   -0.13298E-04   -0.11248E-04 14376   0.969E-02    0.191E-01
DAV:   9    -0.543026052305E+03    0.11733E-04   -0.18911E-05  8368   0.523E-02
   1 F= -.54302605E+03 E0= -.54302605E+03  d E =-.152346E-21

Sr3Ti2GeO9, as DFT relaxed it:
P-3m1; a 5.461, b 5.461, c 6.689, α 90.0, β 90.0, γ 120.0
Sr 1a 0.000 0.000 0.000
Sr 2d 0.667 0.333 0.667
Ti 2d 0.667 0.333 0.171
Ge 1b 0.000 0.000 0.500
O 6i 0.328 0.164 0.337
O 3e 0.500 0.500 0.000
Sr has 12 O at 2.73 Å; Ti has 6 O at 1.95 Å; Ge has 6 O at 1.90 Å.

The relaxation of Sr3Ti2GeO9 on the coarser k-mesh, printed by the script:
step   energy/eV  volume/Å³  force/(eV/Å)  pressure/GPa  cycles
   1  -202.08459    171.211        0.0667         1.783      13
   2  -202.09334    172.745        0.0074         0.081      16

VASP's OSZICAR for Sr3Ti2GeO9, on the final 5×5×4 k-mesh:
       N       E                     dE             d eps       ncg     rms          rms(c)
DAV:   1    -0.202312098758E+03   -0.20231E+03   -0.37525E+00  4848   0.190E+01    0.191E+01
DAV:   2    -0.202109431240E+03    0.20267E+00   -0.89726E-01  5072   0.163E+01    0.117E+01
DAV:   3    -0.202139584269E+03   -0.30153E-01   -0.29307E-01  5136   0.911E+00    0.358E+00
DAV:   4    -0.202093682593E+03    0.45902E-01   -0.75299E-02  5224   0.480E+00    0.540E-01
DAV:   5    -0.202094827646E+03   -0.11451E-02   -0.15272E-02  4974   0.982E-01    0.337E-01
DAV:   6    -0.202094747912E+03    0.79734E-04   -0.13834E-03  5456   0.422E-01    0.225E-01
DAV:   7    -0.202094800356E+03   -0.52444E-04   -0.28966E-04  5206   0.142E-01    0.896E-02
DAV:   8    -0.202094802112E+03   -0.17554E-05   -0.31024E-05  4208   0.653E-02
   1 F= -.20209480E+03 E0= -.20209480E+03  d E =-.305263E-19

SrRuO3, as DFT relaxed it:
Pnma; a 5.526, b 7.822, c 5.567, α 90.0, β 90.0, γ 90.0
Sr 4c 0.477 0.750 0.997
Ru 4a 0.500 0.000 0.500
O 8d 0.221 0.970 0.721
O 4c 0.003 0.750 0.057
Sr has 9 O at 2.49–2.92 Å; Ru has 6 O at 1.98–1.99 Å.

The relaxation of SrRuO3 on the coarser k-mesh, printed by the script:
step   energy/eV  volume/Å³  force/(eV/Å)  pressure/GPa  cycles
   1  -289.17284    240.815        0.0337        -0.118      20
   2  -289.16651    240.694         0.045        -0.026      13
   3   -289.1749    240.622        0.0129         0.039      13

VASP's OSZICAR for SrRuO3, on the final 6×6×4 k-mesh:
       N       E                     dE             d eps       ncg     rms          rms(c)
DAV:   1     0.262990515605E+04    0.26299E+04   -0.10682E+05 22248   0.190E+03
DAV:   2    -0.663373666810E+02   -0.26962E+04   -0.25302E+04 30030   0.992E+02
DAV:   3    -0.398042528027E+03   -0.33171E+03   -0.32308E+03 36352   0.298E+02
DAV:   4    -0.412426119288E+03   -0.14384E+02   -0.14016E+02 35864   0.786E+01
DAV:   5    -0.413383557230E+03   -0.95744E+00   -0.93372E+00 37040   0.159E+01
DAV:   6    -0.413478729685E+03   -0.95172E-01   -0.93272E-01 35368   0.433E+00    0.459E+01
DAV:   7    -0.295261690811E+03    0.11822E+03   -0.51374E+01 35456   0.436E+01    0.260E+01
DAV:   8    -0.288838647384E+03    0.64230E+01   -0.51876E+01 35158   0.422E+01    0.189E+01
DAV:   9    -0.288885986008E+03   -0.47339E-01   -0.48785E+00 32824   0.182E+01    0.130E+01
DAV:  10    -0.289053694194E+03   -0.16771E+00   -0.83307E-01 30512   0.605E+00    0.606E+00
DAV:  11    -0.289157882361E+03   -0.10419E+00   -0.46300E-01 31608   0.541E+00    0.314E+00
DAV:  12    -0.289181890172E+03   -0.24008E-01   -0.76090E-02 33696   0.189E+00    0.228E+00
DAV:  13    -0.289187750278E+03   -0.58601E-02   -0.30970E-02 32736   0.906E-01    0.165E+00
DAV:  14    -0.289193518462E+03   -0.57682E-02   -0.12412E-02 30936   0.622E-01    0.640E-01
DAV:  15    -0.289196025281E+03   -0.25068E-02   -0.29657E-03 32048   0.360E-01    0.154E-01
DAV:  16    -0.289196083774E+03   -0.58493E-04   -0.61493E-04 34472   0.247E-01    0.106E-01
DAV:  17    -0.289196129348E+03   -0.45573E-04   -0.16596E-04 31608   0.756E-02    0.861E-02
DAV:  18    -0.289196131535E+03   -0.21876E-05   -0.58028E-05 28000   0.481E-02
   1 F= -.28919613E+03 E0= -.28918584E+03  d E =-.205857E-01  mag=     7.9999

SrTiO3, as DFT relaxed it:
Pm-3m; a 3.897, b 3.897, c 3.897, α 90.0, β 90.0, γ 90.0
Sr 1a 0.000 0.000 0.000
Ti 1b 0.500 0.500 0.500
O 3c 0.500 0.000 0.500
Sr has 12 O at 2.76 Å; Ti has 6 O at 1.95 Å.

The relaxation of SrTiO3 on the coarser k-mesh, printed by the script:
step  energy/eV  volume/Å³  force/(eV/Å)  pressure/GPa  cycles
   1  -69.40062     59.767             0        -1.803       8
   2  -69.40406     59.182             0         0.051      10

VASP's OSZICAR for SrTiO3, on the final 6×6×6 k-mesh:
       N       E                     dE             d eps       ncg     rms          rms(c)
DAV:   1    -0.694370584585E+02   -0.69437E+02   -0.95429E-01  2400   0.866E+00    0.730E+00
DAV:   2    -0.694224707117E+02    0.14588E-01   -0.84081E-02  3072   0.373E+00    0.432E+00
DAV:   3    -0.694247934792E+02   -0.23228E-02   -0.42350E-02  3184   0.237E+00    0.137E+00
DAV:   4    -0.694199428251E+02    0.48507E-02   -0.11657E-02  3360   0.127E+00    0.229E-01
DAV:   5    -0.694199394525E+02    0.33727E-05   -0.57242E-04  2448   0.142E-01    0.310E-01
DAV:   6    -0.694199454261E+02   -0.59736E-05   -0.40999E-05  2976   0.651E-02    0.153E-02
DAV:   7    -0.694199464689E+02   -0.10428E-05   -0.30991E-06  2480   0.120E-02
   1 F= -.69419946E+02 E0= -.69419946E+02  d E =-.674111E-17

The lowest states of the two searches for Sr2TiGeO6, in the potential:
group   atoms  Å³/atom  meV/atom
Fm-3m      10    11.25       0.0
Fm-3m      10    11.25       0.0
I4/mmm     30    11.25       6.3
I4/mmm     30    11.25       6.3
Cmmm       30    11.26       6.3
Cmcm       20    11.26       9.4
Cmcm       20    11.26       9.4
C2/m       30    11.26       9.6
C2/m       30    11.26       9.6
P3m1       30    11.26      10.1
P3m1       30    11.26      10.1
P4/mmm     10    11.26      10.4

The lowest of them:
Fm-3m; a 7.663, b 7.663, c 7.663, α 90.0, β 90.0, γ 90.0
Sr 8c 0.250 0.250 0.750
Ti 4b 0.500 0.000 0.000
Ge 4a 0.000 0.000 0.000
O 24e 0.500 0.746 0.000
Sr has 12 O at 2.71 Å; Ti has 6 O at 1.94 Å; Ge has 6 O at 1.89 Å.

The lowest states of the two searches for Sr2TiRuO6, in the potential:
group  atoms  Å³/atom  meV/atom
I4/m      10    11.83       0.0
I4/m      10    11.83       0.0
C2/m      10    11.83       0.0
C2/m      10    11.83       0.0
R-3       10    11.83       0.1
R-3       10    11.83       0.1
C2/m      30    11.82       1.1
I4/m      30    11.82       1.5
C2/m      60    11.82       1.5
C2/m      30    11.81       1.8
C2/m      30    11.81       1.8
Cmcm      20    11.81       2.8

The lowest of them:
I4/m; a 5.501, b 5.501, c 7.819, α 90.0, β 90.0, γ 90.0
Sr 4d 0.500 0.000 0.250
Ti 2b 0.500 0.500 0.000
Ru 2a 0.000 0.000 0.000
O 8h 0.727 0.770 0.000
O 4e 0.000 0.000 0.252
Sr has 12 O at 2.64–2.88 Å; Ti has 6 O at 1.94 Å; Ru has 6 O at 1.97 Å.

The lowest states of the two searches for Sr2GeRuO6, in the potential:
group   atoms  Å³/atom  meV/atom
P4/mbm     20    11.37       0.0
P4/mbm     20    11.37       0.0
Cm         60    11.39       3.2
Pma2       60    11.38       3.6
P21/m      60    11.38       3.9
I4         30    11.39       4.4
I4         30    11.39       4.4
Pmma       40    11.40       6.8
Pmma       40    11.40       6.8
C2/m       30    11.39       7.2
Pbcm       40    11.40       7.4
C2/m       60    11.39       7.5

The lowest of them:
P4/mbm; a 5.389, b 5.389, c 7.830, α 90.0, β 90.0, γ 90.0
Sr 4f 0.000 0.500 0.739
Ge 2b 0.000 0.000 0.500
Ru 2a 0.500 0.500 0.000
O 4e 0.500 0.500 0.740
O 4h 0.257 0.243 0.500
O 4g 0.700 0.200 0.000
Sr has 10 O at 2.55–2.71 Å; Ge has 6 O at 1.88–1.91 Å; Ru has 6 O at 1.94–2.04 Å.

The lowest states of the two searches for Sr3Ti2GeO9, in the potential:
group  atoms  Å³/atom  meV/atom
P-3m1     15    11.41       0.0
P-3m1     15    11.41       0.0
P-3m1     30    11.42       1.4
P-3m1     30    11.42       1.4
Immm      30    11.42       2.0
C2/m      30    11.42       3.9
C2/m      30    11.42       3.9
C2/m      30    11.42       4.7
C2/m      30    11.42       4.7
P2/m      30    11.42       5.3
P2/m      30    11.42       5.3
C2/m      30    11.43       5.8

The lowest of them:
P-3m1; a 5.445, b 5.445, c 6.669, α 90.0, β 90.0, γ 120.0
Sr 1a 0.000 0.000 0.000
Sr 2d 0.667 0.333 0.667
Ti 2d 0.667 0.333 0.171
Ge 1b 0.000 0.000 0.500
O 6i 0.327 0.164 0.337
O 3e 0.500 0.500 0.000
Sr has 12 O at 2.72–2.73 Å; Ti has 6 O at 1.94–1.95 Å; Ge has 6 O at 1.89 Å.

The lowest states of the two searches for Sr3TiGe2O9, in the potential:
group  atoms  Å³/atom  meV/atom
Immm      30    11.10       0.0
Immm      30    11.10       0.0
P-3m1     15    11.10       0.0
P-3m1     15    11.10       0.0
C2/m      30    11.10       3.0
C2/m      30    11.10       3.0
C2/m      30    11.10       3.2
C2/m      30    11.10       3.2
P2/m      30    11.10       3.2
C2/m      30    11.10       3.6
C2/m      30    11.10       3.6
C2/m      30    11.11       6.7

The lowest of them:
Immm; a 5.394, b 7.629, c 16.184, α 90.0, β 90.0, γ 90.0
Sr 4g 0.000 0.753 0.000
Sr 8l 0.500 0.752 0.835
Ti 4j 0.000 0.500 0.833
Ge 2c 0.500 0.500 0.000
Ge 4i 0.500 0.500 0.666
Ge 2b 0.500 0.000 0.000
O 8m 0.745 0.500 0.918
O 4h 0.500 0.248 0.000
O 8l 0.000 0.245 0.834
O 8m 0.749 0.000 0.917
O 8m 0.747 0.500 0.749
Sr has 12 O at 2.68–2.73 Å; Ti has 6 O at 1.93–1.95 Å; Ge has 6 O at 1.87–1.93 Å.

The lowest states of the two searches for Sr4Ti3GeO12, in the potential:
group  atoms  Å³/atom  meV/atom
C2/m      40    11.50       0.0
C2/m      40    11.50       0.0
R-3m      20    11.50       0.1
R-3m      20    11.50       0.1
R-3m      40    11.50       0.2
Cmmm      20    11.50       0.7
Cmmm      20    11.50       0.7
C2/m      40    11.50       0.8
C2/m      40    11.50       0.8
C2/m      40    11.51       1.3
Fmmm      40    11.51       1.5
Cmcm      40    11.51       1.6

The lowest of them:
C2/m; a 16.377, b 5.458, c 10.918, α 90.0, β 109.5, γ 90.0
Sr 2c 0.000 0.000 0.500
Sr 4i 0.750 0.500 0.624
Sr 4i 0.500 0.000 0.251
Sr 2a 0.000 0.000 0.000
Sr 4i 0.750 0.500 0.126
Ti 4i 0.877 0.000 0.188
Ti 4i 0.874 0.500 0.440
Ti 4i 0.875 0.500 0.934
Ge 4i 0.625 0.500 0.313
O 4i 0.503 0.500 0.251
O 8j 0.875 0.749 0.314
O 4i 0.748 0.500 0.375
O 8j 0.625 0.254 0.435
O 2d 0.000 0.500 0.500
O 8j 0.625 0.745 0.190
O 4i 0.749 0.500 0.874
O 8j 0.625 0.249 0.938
O 2b 0.000 0.500 0.000
Sr has 12 O at 2.72–2.74 Å; Ti has 6 O at 1.93–1.95 Å; Ge has 6 O at 1.89 Å.

The lowest states of the two searches for Sr3TiRu2O9, in the potential:
group  atoms  Å³/atom  meV/atom
P-1       30    11.85       0.0
P-1       30    11.85       0.0
P-1       60    11.85       0.1
P-1       60    11.85       0.1
P-3c1     30    11.85       0.2
P-3c1     30    11.85       0.2
P-1       60    11.85       0.2
P-1       60    11.85       0.4
P-1       60    11.85       0.6
P1        60    11.85       0.6
P-1       30    11.85       0.7
P-1       60    11.85       0.9

The lowest of them:
P-1; a 5.494, b 5.507, c 13.507, α 90.1, β 90.2, γ 119.6
Sr 2i 0.004 0.504 0.750
Sr 2i 0.335 0.167 0.582
Sr 2i 0.667 0.834 0.918
Ti 1c 0.000 0.500 0.000
Ti 1g 0.000 0.500 0.500
Ru 2i 0.669 0.835 0.667
Ru 2i 0.335 0.168 0.833
O 2i 0.835 0.156 0.576
O 2i 0.648 0.343 0.928
O 2i 0.166 0.819 0.911
O 2i 0.312 0.674 0.593
O 2i 0.501 0.519 0.759
O 2i 0.029 0.991 0.736
O 2i 0.553 0.043 0.755
O 2i 0.793 0.632 0.579
O 2i 0.124 0.300 0.913
Sr has 12 O at 2.53–3.01 Å; Ti has 6 O at 1.94–1.95 Å; Ru has 6 O at 1.96–1.98 Å.

The lowest states of the two searches for Sr4Ti3RuO12, in the potential:
group  atoms  Å³/atom  meV/atom
C2        40    11.78       0.0
C2        40    11.78       0.0
P1        40    11.81       0.0
Cmc21     40    11.78       0.3
Cmc21     40    11.78       0.3
Pc        40    11.79       0.4
Pc        40    11.79       0.4
P1        40    11.80       0.4
P21       40    11.81       0.4
C2        40    11.79       0.5
C2        40    11.79       0.5
P1        40    11.81       0.5

The lowest of them:
C2; a 18.233, b 5.487, c 9.555, α 90.0, β 99.6, γ 90.0
Sr 2b 0.000 0.438 0.500
Sr 4c 0.877 0.936 0.627
Sr 4c 0.750 0.936 0.246
Sr 2a 0.000 0.936 0.000
Sr 4c 0.875 0.437 0.125
Ti 4c 0.563 0.437 0.688
Ti 4c 0.688 0.436 0.063
Ti 4c 0.562 0.936 0.187
Ru 4c 0.688 0.936 0.562
O 4c 0.623 0.938 0.372
O 4c 0.631 0.213 0.619
O 4c 0.619 0.711 0.630
O 2b 0.000 0.937 0.500
O 4c 0.994 0.669 0.254
O 4c 0.504 0.666 0.244
O 4c 0.749 0.435 0.247
O 4c 0.742 0.655 0.507
O 4c 0.626 0.439 0.875
O 4c 0.629 0.706 0.120
O 4c 0.619 0.205 0.128
O 2a 0.000 0.436 0.000
O 4c 0.745 0.169 0.004
Sr has 12 O at 2.63–2.97 Å; Ti has 6 O at 1.92–1.97 Å; Ru has 6 O at 1.93–1.99 Å.

The lowest states of the two searches for Sr6Ti4GeRuO18, in the potential:
group  atoms  Å³/atom  meV/atom
P21/c     60    11.63       0.0
P21/c     60    11.63       0.0
P1        60    11.61       0.7
P1        60    11.61       0.7
P1        60    11.61       1.0
Pm        60    11.62       1.0
P2/c      60    11.63       1.0
P1        60    11.63       1.0
P2/c      60    11.63       1.1
P21       60    11.63       1.1
P1        60    11.63       1.1
P1        60    11.63       1.3

The lowest of them:
P21/c; a 13.431, b 5.474, c 9.488, α 90.0, β 90.1, γ 90.0
Sr 4e 0.247 0.500 0.000
Sr 4e 0.918 0.001 0.167
Sr 4e 0.585 0.500 0.334
Ti 4e 0.332 0.504 0.332
Ti 4e 0.163 0.002 0.166
Ge 2c 0.000 0.500 0.000
Ru 2d 0.500 0.500 0.000
O 4e 0.248 0.750 0.250
O 4e 0.248 0.248 0.250
O 4e 0.247 0.002 0.001
O 4e 0.414 0.757 0.918
O 4e 0.081 0.255 0.083
O 4e 0.415 0.255 0.918
O 4e 0.584 0.997 0.330
O 4e 0.081 0.745 0.082
O 4e 0.919 0.500 0.163
Sr has 12 O at 2.70–2.80 Å; Ti has 6 O at 1.90–1.98 Å; Ge has 6 O at 1.89–1.90 Å; Ru has 6 O at 1.92–1.98 Å.
